# Thermodynamic integration for F3-1: Sr5Ti9Hg3PbO27

Its self-consistent runs, the preliminary ones and those for corrections included. Energies and band edges depend on the cutoff and k-points, and different programs and functionals share no zero
| Program | Functional | Cutoff (eV) | Cell | Å³/atom | k-points | Energy (eV) | Pressure (GPa) | Largest force (eV/Å) |
| --- | --- | --- | --- | --- | --- | --- | --- | --- |
| VASP | r2scan+rvv10 | 600 | Sr5Pb1Hg3Ti9O27 | 11.768 | 13 | −722.27245 | −0.007 | 0.0387 |
| VASP | r2scan+rvv10 | 600 | Sr10Pb2Hg6Ti18O54 | 12.495 | 3 | −1429.51243 | −4.300 | 3.6943 |
| VASP | r2scan+rvv10 | 600 | Sr10Pb2Hg6Ti18O54 | 12.460 | 3 | −1422.92384 | −0.628 | 4.8820 |
| VASP | r2scan+rvv10 | 600 | Sr10Pb2Hg6Ti18O54 | 12.573 | 3 | −1420.26355 | −2.970 | 8.0900 |
| VASP | r2scan+rvv10 | 600 | Sr10Pb2Hg6Ti18O54 | 12.850 | 3 | −1422.26506 | −4.772 | 5.5722 |
| VASP | r2scan+rvv10 | 600 | Sr10Pb2Hg6Ti18O54 | 11.896 | 3 | −1432.91566 | 2.158 | 4.4535 |
| VASP | r2scan+rvv10 | 600 | Sr10Pb2Hg6Ti18O54 | 17.831 | 3 | −1381.65488 | −0.317 | 7.9021 |
| VASP | r2scan+rvv10 | 600 | Sr10Pb2Hg6Ti18O54 | 17.823 | 3 | −1385.34804 | −6.056 | 7.4741 |
| VASP | r2scan+rvv10 | 600 | Sr10Pb2Hg6Ti18O54 | 13.348 | 3 | −1415.91490 | −8.630 | 4.8066 |
| VASP | r2scan+rvv10 | 600 | Sr10Pb2Hg6Ti18O54 | 12.375 | 3 | −1427.30659 | −1.612 | 5.7759 |
| VASP | r2scan+rvv10 | 600 | Sr10Pb2Hg6Ti18O54 | 13.435 | 3 | −1404.62244 | −4.170 | 9.0858 |
| VASP | r2scan+rvv10 | 600 | Sr10Pb2Hg6Ti18O54 | 11.725 | 3 | −1439.35871 | 2.610 | 4.1577 |
| VASP | r2scan+rvv10 | 600 | Sr10Pb2Hg6Ti18O54 | 12.177 | 3 | −1424.06127 | 2.168 | 9.0389 |
| VASP | r2scan+rvv10 | 600 | Sr10Pb2Hg6Ti18O54 | 12.961 | 3 | −1409.37088 | −0.425 | 6.4922 |
